# Phonons of FeBr3 in DFT: Li4Fe2SnBr14

Calculated with VASP (r²SCAN+rVV10) and phonopy.

## The displacements

| Run | Atom | Displacement (Å) | Energy above the undisplaced cell (meV) | Restoring force over displacement (eV/Å²) | Electronic steps |
| --- | --- | --- | --- | --- | --- |
| 1 | Fe 1 | −0.0055 −0.0160 0.0106 | 1.22 | 6.291 | 26 |
| 2 | Br 15 | −0.0055 −0.0160 0.0106 | 1.03 | 4.388 | 34 |
| 3 | Br 15 | −0.0111 0.0128 0.0106 | 0.81 | 3.321 | 27 |
| 4 | Br 15 | −0.0166 −0.0032 −0.0106 | 1.24 | 5.696 | 28 |
| 5 | Fe 1 | 0.0055 0.0160 −0.0106 | 1.38 | 5.809 | 27 |
| 6 | Br 15 | 0.0055 0.0160 −0.0106 | 0.93 | 4.535 | 25 |
| 7 | Br 15 | 0.0111 −0.0128 −0.0106 | 0.70 | 3.348 | 25 |
| 8 | Br 15 | 0.0166 0.0032 0.0106 | 1.18 | 5.518 | 25 |

## The run that the report quotes

```
DAV:  20    -0.800167244335E+03   -0.15213E-04   -0.18372E-04 20895   0.144E-01    0.392E-02
DAV:  21    -0.800167350138E+03   -0.10580E-03   -0.21976E-05 17325   0.768E-02    0.270E-02
DAV:  22    -0.800167449823E+03   -0.99685E-04   -0.62882E-06 11760   0.739E-02    0.111E-02
DAV:  23    -0.800167463001E+03   -0.13178E-04   -0.62220E-06 11355   0.185E-02    0.911E-03
DAV:  24    -0.800167473032E+03   -0.10031E-04   -0.12974E-06  8355   0.245E-02    0.399E-03
DAV:  25    -0.800167464645E+03    0.83867E-05   -0.24365E-06  8880   0.894E-03    0.276E-03
DAV:  26    -0.800167463840E+03    0.80491E-06   -0.76717E-07  8040   0.107E-02
   1 F= -.80016746E+03 E0= -.80016746E+03  d E =-.201392E-12  mag=    70.0000
```

```
  FREE ENERGIE OF THE ION-ELECTRON SYSTEM (eV)
  ---------------------------------------------------
  free  energy   TOTEN  =      -800.16746384 eV

  energy  without entropy=     -800.16746384  energy(sigma->0) =     -800.16746384
 POSITION                                       TOTAL-FORCE (eV/Angst)
 -----------------------------------------------------------------------------------
     -3.21081     -1.86657      0.01095         0.041231      0.101182     -0.058034
     -9.61579     -1.85056      0.00032        -0.003976      0.002750      0.002325
     -6.41053     -0.00000      6.14327        -0.002669      0.002426      0.000502
    -12.82106     -0.00000      6.14327        -0.003552     -0.011667      0.001977
    -12.82106     -7.40225      0.00032        -0.007991     -0.002753      0.011076
     -9.61579     -5.55168      6.14327         0.010192     -0.002917      0.000700
    -12.82106      3.70112      0.00032         0.004334      0.002235      0.008757
     -6.41053     -3.70112     -0.00032        -0.016819     -0.008965     -0.005835
    -12.82106     -3.70112     -0.00032         0.001998     -0.006294      0.000927
     -9.61580     -1.85056      6.14263        -0.001709     -0.004118     -0.001262
    -16.02633     -1.85056      6.14263        -0.000741      0.003207     -0.008595
     -6.41053     -7.40224      6.14263        -0.009639     -0.029325     -0.019560
     -9.61580      1.85056     -0.00032        -0.002938      0.001657     -0.002595
     -6.41053      3.70112      6.14263         0.016745      0.010531     -0.038439
     -2.26238      0.00292      1.46416        -0.006965     -0.011843     -0.017197
     -8.67291      0.00292      1.46416         0.002137     -0.001562     -0.005904
    -15.08344      0.00292      1.46416         0.000271      0.001224     -0.005314
     -5.46765     -5.54876      1.46416         0.002005      0.003768     -0.006051
    -11.87818     -5.54876      1.46416         0.002395      0.001776     -0.006503
     -8.67291     -3.69820      7.60711         0.001061      0.002048     -0.006995
    -15.08344     -3.69820      7.60711         0.001415      0.000164     -0.006638
    -14.89767      3.59094      1.46416        -0.002419      0.000515     -0.004840
     -5.28187     -1.96074      1.46416        -0.020918      0.006023      0.016826
    -11.69240     -1.96074      1.46416        -0.000157      0.001607     -0.006749
     -8.48714     -0.11018      7.60711        -0.000758      0.001881     -0.006112
     -8.48714     -7.51242      1.46416         0.000273      0.001736     -0.007776
     -5.28187     -5.66186      7.60711         0.001878      0.004346     -0.005714
     -8.48714      3.59094      1.46416        -0.002318      0.000849     -0.006349
     -8.48207      3.80838      7.60711         0.001148     -0.031277      0.028485
     -8.48207     -3.59386      1.46416         0.002735     -0.002226     -0.006720
    -14.89260     -3.59386      1.46416        -0.000784     -0.001443     -0.006860
    -11.68733     -1.74330      7.60711        -0.000880     -0.000071     -0.007632
    -11.68733     -9.14555      1.46416         0.000291     -0.001711     -0.007170
     -5.27680      1.95782      1.46416        -0.004556      0.001483     -0.004762
    -11.68733      1.95782      1.46416        -0.001292     -0.002338     -0.005456
    -13.76394      1.84764      4.67879        -0.000596      0.003671      0.007369
     -4.14815     -3.70404      4.67879        -0.002400      0.001579      0.005877
    -10.55868     -3.70404      4.67879        -0.002590      0.001441      0.006420
    -16.96921     -3.70404      4.67879        -0.001636     -0.000490      0.007344
     -4.14815     -0.00292     -1.46416         0.017613     -0.020035      0.038162
    -10.55868     -0.00292     -1.46416        -0.001380     -0.001588      0.007402
     -7.35341      1.84764      4.67879        -0.002705      0.000386      0.008631
    -10.74446     -3.59094     -1.46416         0.001953     -0.001355      0.007108
     -7.53919     -1.74038      4.67879         0.001707     -0.001340      0.006510
    -13.94972     -1.74038      4.67879         0.001986     -0.000815      0.006623
     -4.33392     -7.29206      4.67879         0.004815      0.001614      0.007389
    -10.74446     -7.29206      4.67879        -0.000802     -0.001674      0.007562
    -13.94972      1.96074     -1.46416         0.001114     -0.002201      0.008577
    -10.74446      3.81130      4.67879        -0.004013     -0.015687     -0.004859
     -7.54426     -1.95782     -1.46416         0.004203      0.000180      0.008541
     -4.33899     -0.10726      4.67879         0.000372      0.002123      0.006453
    -10.74952     -0.10726      4.67879         0.000216      0.002729      0.006054
    -10.74952     -7.50950     -1.46416         0.001324      0.002101      0.006123
     -7.54426     -5.65894      4.67879        -0.002016      0.005593      0.006404
    -13.95479     -5.65894      4.67879        -0.000226      0.001246      0.007232
     -7.54426      5.44442      4.67879        -0.015969     -0.010374      0.032565
 -----------------------------------------------------------------------------------
    total drift:                                0.007100      0.006237     -0.008026
```

## Frequencies at the wave vectors that the supercell holds, in THz

(−0.143, −0.286, −0.143): 1.16 1.32 1.70 1.82 1.92 2.15 2.27 2.44 2.54 3.12 3.18 3.29 3.43 3.72 3.97 4.23 4.52 5.10 5.27 5.37 5.82 6.82 7.08 7.19
